# Thermal conductivity of the lattice: KAsPo3, polymorph S6

The DFT runs are in VASP (r²SCAN+rVV10).

The nominal charges in KAsPo3 are K +1, As +5 and Po -2.

Thermal conductivity of the lattice of polymorph S6, from three-phonon and isotope scattering in PET-MAD (phono3py, relaxation times, with the terms between branches)
| T (K) | Mean over directions (W/(m K)) | Share from coherence between branches |
| --- | --- | --- |
| 100 | 0.517 | 40% |
| 200 | 0.356 | 57% |
| 300 | 0.296 | 66% |
| 600 | 0.225 | 78% |
| 900 | 0.196 | 83% |

At 300 K, in W/(m K)
| Mean | Error bar | Along a | Along b | Along c | Mean with 30 nm grains |
| --- | --- | --- | --- | --- | --- |
| 0.30 | ±0.07 | 0.237 | 0.217 | 0.393 | 0.278 |

Sources of the error bar of S6, added in quadrature
| Source | Arithmetic | Change (W/(m K)) |
| --- | --- | --- |
| Mesh, carried on to an endless one | (0.296 − 0.288)/(∛(96/24) − 1) | 0.014 |
| Range of the constants | 0.352 − 0.288 | 0.064 |
| The potential against DFT, in the particle part | 0.101 × (0.92²/0.89^3.5 − 1) | 0.028 |
| The potential against DFT, in the coherence | 0.196 × (1/√0.89 − 1) | 0.012 |

Diffusivity κ/C and effusivity √(κC) of S6, from the mean conductivity and the harmonic heat capacity
| T (K) | κ (W/(m K)) | C (MJ/(m³ K)) | Diffusivity (mm²/s) | Effusivity (W √s/(m² K)) |
| --- | --- | --- | --- | --- |
| 100 | 0.517 | 0.921 | 0.561 | 690 |
| 300 | 0.296 | 1.03 | 0.287 | 550 |
| 600 | 0.225 | 1.04 | 0.216 | 490 |

The modes of S6 at 300 K, with medians weighted by the heat carried as particles
| Median frequency (THz) | Speed (km/s) | Lifetime (ps) | Mean free path (nm) |
| --- | --- | --- | --- |
| 0.4 | 1.19 | 3.7 | 5.6 |

Anharmonicity of S6
| T (K) | Width ÷ frequency, capped at 100%, mean by heat capacity | Heat capacity in overdamped modes | Anharmonic share of the rms force |
| --- | --- | --- | --- |
| 100 | 2.7% | 0.0% | 21% |
| 300 | 7.8% | 0.0% | 37% |
| 600 | 15.6% | 0.0% | 55% |

The potential's forces over r²SCAN+rVV10's, in a shaken cell of S6
| Part | Ratio | Rms miss |
| --- | --- | --- |
| Harmonic | 0.89 | 16% |
| Anharmonic | 0.92 | 26% |

Limits and warnings
The bar is the mean's alone, and covers the mesh and the range of the third-order constants, and the potential's difference from DFT. It doesn't cover the harmonic supercell's size, four-phonon scattering, the shift of frequencies with temperature or defects, which may matter more. The values along a, b and c understate the anisotropy: on the same mesh the principal values of S6 at 300 K are 0.140, 0.314 and 0.434 W/(m K).
In S6 a shorter range for the third-order constants changes the value by 22%, so it isn't converged in that range.
For these phonons DFT's structure of S6 was relaxed afresh in PET-MAD, which changed it by 4.6% in volume and up to 0.38 Å in an atom's place. The phonons are those of the result, which can differ from the search's structure too.
With the force constants interpolated between the supercell's own wave vectors, S6 has imaginary modes down to 0.13i THz, which are left out of any sum that meets them. At q = (1/8, −1/8, −3/8) in the conventional cell's reciprocal axes, interpolation gives 0.13i THz, and a supercell that holds that wave vector gives 0.25 THz. So that mode is an artefact of the interpolation.
In S6 55% of the rms force at 600 K isn't harmonic, so its values at that temperature and above are rough.
For Po in S6 41% of the rms force isn't harmonic at 300 K, so that element's motion is rough from there.
No separate long-range electric term is added to the phonons, so the splitting of longitudinal from transverse optical modes is missing at Γ and rough near it.
The values are for a perfect crystal, and assume that the phase survives at each temperature.

Potential
The potential here is PET-MAD (pet-mad-s v1.6.0), an open one that learned r²SCAN and covers these elements. It has no spin–orbit coupling, and no bar covers that. Po is given a mass of 208.98, and the heat and damage of radioactive decay are left out.

Wall time and hardware
The test of anharmonicity, the third-order constants and phono3py's three runs, in PET-MAD, for S6 (60 atoms in the cell): 7,713 s on 60 CPU cores, of which the potential used 20.
Three self-consistent points with forces in r²SCAN+rVV10 (VASP, without symmetry), for S6 (60 atoms in the cell): 121 min on 16 CPU cores.


